# Self-consistent phonons for NaCuO2: NaCuAgAuO2

Its self-consistent runs, the preliminary ones and those for corrections included. Energies and band edges depend on the cutoff and k-points, and different programs and functionals share no zero. A gap that is reported also takes in k-points off these meshes
| Program | Functional | Cutoff (eV) | Cell | Å³/atom | k-points | Energy (eV) | Band edges on its mesh (eV) | Pressure (GPa) | Largest force (eV/Å) |
| --- | --- | --- | --- | --- | --- | --- | --- | --- | --- |
| Our DFT code | r2scan+rvv10 | 500 | Na1Cu1O2 | 11.052 | 64 | −9254.41022 | 6.8278 7.8125 | 0.176 | 0.0457 |
| Our DFT code | r2scan+rvv10 | 500 | Na1Cu1O2 | 11.114 | 128 | −9254.41064 | 6.7534 7.6856 | 0.001 | 0.0004 |
| Our DFT code | r2scan+rvv10 | 500 | Na1Cu1O2 | 11.114 | 264 | −9254.41063 | 6.7847 7.6418 | 0.001 | 0.0004 |
| Our DFT code | r2scan+rvv10 | 500 | Na1Cu1O2 | 11.114 | 242 | −9254.41063 | 6.7847 7.6241 | 0.002 | 0.0004 |
| Our DFT code | r2scan+rvv10 | 500 | Na1Cu1O2 | 11.114 | 270 | −9254.41063 | 6.7605 7.6479 | 0.001 | 0.0003 |
| Our DFT code | r2scan+rvv10 | 500 | Na12Cu12O24 | 11.659 | 23 | −111045.57180 | 6.3788 6.9638 | 0.304 | 6.3328 |
| Our DFT code | r2scan+rvv10 | 500 | Na12Cu12O24 | 11.659 | 23 | −111047.50236 | 6.3295 6.9008 | −1.633 | 3.8299 |
| Our DFT code | r2scan+rvv10 | 500 | Na12Cu12O24 | 11.659 | 23 | −111046.34871 | 6.5396 6.9405 | −0.292 | 6.2798 |
| Our DFT code | r2scan+rvv10 | 500 | Na12Cu12O24 | 11.659 | 23 | −111047.43415 | 6.3814 6.9664 | −0.073 | 3.3318 |
| Our DFT code | r2scan+rvv10 | 500 | Na12Cu12O24 | 11.659 | 23 | −111046.24212 | 6.3452 6.8788 | −0.940 | 6.2100 |
| Our DFT code | r2scan+rvv10 | 500 | Na12Cu12O24 | 11.659 | 23 | −111046.83387 | 6.4586 6.9012 | −1.132 | 4.6963 |
| Our DFT code | r2scan+rvv10 | 500 | Na12Cu12O24 | 11.659 | 23 | −111045.93396 | 6.4208 6.8037 | −0.923 | 3.8968 |
| Our DFT code | r2scan+rvv10 | 500 | Na12Cu12O24 | 11.659 | 23 | −111047.59814 | 6.2806 6.9603 | −2.157 | 4.4852 |
